# The study of a defect for F1-1: K3Na7Li8Si6O3F36

Its self-consistent runs, the preliminary ones and those for corrections included. Energies and band edges depend on the cutoff and k-points, and different programs and functionals share no zero. A gap that is reported also takes in k-points off these meshes
| Program | Functional | Cutoff (eV) | Cell | Å³/atom | k-points | Energy (eV) | Band edges on its mesh (eV) | Pressure (GPa) | Largest force (eV/Å) |
| --- | --- | --- | --- | --- | --- | --- | --- | --- | --- |
| Our DFT code | r2scan+rvv10 | 500 | K3Na7Li8Si6O3F36 | 11.709 | 10 | −51448.61028 | 1.7211 8.2740 | −0.027 | 0.0622 |
| Our DFT code | r2scan+rvv10 | 500 | K3Na7Li8Si6O3F36 | 11.719 | 10 | −51448.62188 | 1.7212 8.2673 | −0.002 | 0.0097 |
| Our DFT code | r2scan+rvv10 | 500 | K3Na7Li8Si6O3F36 | 11.719 | 31 | −51448.62173 | 1.7214 8.2673 | −0.001 | 0.0097 |
| Our DFT code | r2scan (the frozen core as stored) | 500 | K3Na7Li8Si6O3F36 | 11.719 | 10 | −51470.56741 | 1.7282 8.3913 | 0.725 | 0.0565 |
| Our DFT code | r2scan (the frozen core as stored) | 500 | K3Na7Li8Si6O3F36 | 11.719 | 31 | −51470.56726 | 1.7284 8.3913 | 0.725 | 0.0565 |
| Our DFT code | r2scan (the frozen core as stored) | 500 | K3Na7Li8Si6O3F36 | 11.719 | 31 | −51470.56726 | 1.7284 8.3913 |  |  |
| Our DFT code | hse06 (the frozen core as stored) | 500 | K3Na7Li8Si6O3F36 | 11.719 | 6 | −51356.49626 | 0.7674 8.6519 |  |  |
| Our DFT code | r2scan (the frozen core as stored) | 500 | K3Na7Li8Si6O3F36 | 11.719 | 19 | −51470.56727 | 1.7283 8.3913 | 0.725 | 0.0565 |
| VASP | r2scan | 420 | K3Na7Li8Si6O3F36 | 11.719 | 19 | −446.36650 |  | −4.023 | 0.1161 |
| VASP | r2scan+rvv10 | 420 | K3Na7Li8Si6O3F36 | 11.719 | 19 | −433.40817 |  | −4.842 | 0.1229 |
| Our DFT code | r2scan | 500 | K3Na7Li8Si6O3F36 | 11.719 | 10 | −51470.60926 | 1.7310 8.3949 | 0.804 | 0.0370 |
| Our DFT code | r2scan | 500 | K3Na7Li8Si6O3F36 | 11.719 | 31 | −51470.60911 | 1.7312 8.3949 | 0.805 | 0.0370 |
| Our DFT code | r2scan | 500 | K3Na7Li8Si6O3F36 | 11.719 | 10 | −51470.60926 | 1.7310 8.3949 |  |  |
| VASP | r2scan+rvv10 | 420 | H2 | 764.940 | 1 | −6.80923 |  | −0.011 | 0.0265 |
| VASP | r2scan+rvv10 | 420 | K1 | 76.265 | 35 | −5.71510 |  | −0.081 | 0.0000 |
| VASP | r2scan+rvv10 | 420 | Li1 | 21.007 | 104 | −2.31585 |  | 0.018 | 0.0000 |
| VASP | r2scan+rvv10 | 420 | Na1 | 37.656 | 56 | −3.27982 |  | −0.263 | 0.0000 |
| VASP | r2scan+rvv10 (spin) | 420 | O2 | 764.940 | 1 | −11.34130 |  | −0.025 | 1.5171 |
| VASP | r2scan+rvv10 | 420 | Si2 | 20.168 | 22 | −17.40455 |  | −0.678 | 0.0000 |
| Our DFT code | r2scan+rvv10 (spin) | 500 | Li1F1 | 8.176 | 29 | −1017.90117 | 0.3582 10.3410 | −3.029 | 0.0000 |
| Our DFT code | r2scan+rvv10 | 500 | Li1F1 | 7.834 | 20 | −1017.90763 | 0.7061 11.0966 | 0.110 | 0.0000 |
| Our DFT code | r2scan+rvv10 | 500 | Li1F1 | 7.834 | 84 | −1017.90765 | 0.7061 11.0966 | 0.112 | 0.0000 |
| Our DFT code | r2scan+rvv10 (spin) | 500 | Na1F1 | 12.387 | 20 | −2300.60061 | 0.4077 7.4855 | −1.919 | 0.0000 |
| Our DFT code | r2scan+rvv10 | 500 | Na1F1 | 11.950 | 16 | −2300.60614 | 0.6761 7.9610 | −0.046 | 0.0000 |
| Our DFT code | r2scan+rvv10 | 500 | Na1F1 | 11.950 | 72 | −2300.60615 | 0.6761 7.9610 | −0.046 | 0.0000 |
| Our DFT code | r2scan+rvv10 (spin) | 500 | Si3O6 | 12.652 | 19 | −5337.09264 | 2.0017 8.5000 | −0.926 | 0.0252 |
| Our DFT code | r2scan+rvv10 | 500 | Si3O6 | 12.435 | 13 | −5337.10294 | 2.1480 8.7228 | −0.182 | 0.0295 |
| Our DFT code | r2scan+rvv10 | 500 | Si3O6 | 12.435 | 55 | −5337.10296 | 2.1682 8.7228 | −0.182 | 0.0295 |
| Our DFT code | r2scan+rvv10 (spin) | 500 | K4Si2F12 | 13.793 | 8 | −17183.94758 | 0.8906 9.4055 | −1.044 | 0.0754 |
| Our DFT code | r2scan+rvv10 | 500 | K4Si2F12 | 13.269 | 8 | −17183.97705 | 1.2192 9.9707 | 0.044 | 0.0256 |
| Our DFT code | r2scan+rvv10 | 500 | K4Si2F12 | 13.269 | 24 | −17183.97695 | 1.2192 9.9707 | 0.044 | 0.0255 |

Its other runs
| Program | Run | Functional | Cutoff or basis | Atoms | k-mesh | Charge | Energy (eV) | Levels round the gap (eV) |
| --- | --- | --- | --- | --- | --- | --- | --- | --- |
| VASP | supercell | pbesol | 420 eV | 126 | one point |  | −678.49127 | −0.776 −0.721 5.565 5.955 |
| VASP | supercell | pbesol | 420 eV | 127 | one point | +1 | −682.71707 | −0.705 −0.702 5.338 5.877 |
| VASP | supercell | pbesol | 420 eV | 127 | one point | +1 | −682.61798 | −0.783 −0.635 5.426 5.936 |
| VASP | supercell | pbesol | 420 eV | 127 | one point | +1 | −682.80665 | −0.752 −0.693 5.515 5.955 |
| VASP | supercell | pbesol | 420 eV | 127 | one point | +1 | −682.95056 | −0.731 −0.630 5.427 5.910 |
| VASP | supercell | pbesol | 420 eV | 127 | one point | -1 | −677.19348 | −0.706 1.830 5.619 6.075 |
| VASP | supercell | pbesol | 420 eV | 127 | one point | -1 | −677.19707 | −0.690 1.836 5.615 6.078 |
| VASP | supercell | pbesol | 420 eV | 127 | one point | -1 | −677.28476 | −0.333 0.443 5.602 6.004 |
| VASP | supercell | pbesol | 420 eV | 127 | one point | -1 | −678.04890 | −0.744 −0.127 5.609 6.069 |
| VASP | supercell | pbesol | 420 eV | 127 | one point |  | −679.04277 | −0.627 1.896 5.659 6.054; −0.744 −0.627 3.428 5.679 |
| VASP | supercell | pbesol | 420 eV | 127 | one point |  | −678.76196 | −0.699 1.927 5.647 6.014; −0.732 −0.698 3.402 5.668 |
| VASP | supercell | r2scan+rvv10 | 420 eV | 126 | one point |  | −866.88174 | −1.290 −1.240 5.717 6.065 |
| VASP | supercell | r2scan+rvv10 | 420 eV | 127 | one point | +1 | −871.03287 | −1.229 −1.143 5.615 6.039 |
| VASP | supercell | r2scan+rvv10 | 420 eV | 127 | one point | -1 | −865.96442 | −0.796 −0.068 5.748 6.120 |
| VASP | supercell | r2scan+rvv10 | 420 eV | 127 | one point |  | −867.37750 | −1.130 1.340 5.803 6.158; −1.237 −1.130 3.915 5.836 |
